# A search under pressure: Ca2Sn5I2O6

DFT here is VASP in r²SCAN+rVV10.

S36 at 5 GPa, as DFT relaxed it:
P21/m; a 3.947, b 12.630, c 11.139, α 90.0, β 90.0, γ 90.0
Ca 4f 0.248 0.914 0.581
Sn 4f 0.745 0.093 0.071
Sn 4f 0.744 0.071 0.758
Sn 2e 0.010 0.250 0.896
I 2e 0.259 0.250 0.582
I 2e 0.262 0.250 0.252
O 4f 0.749 0.002 0.597
O 4f 0.251 0.022 0.074
O 4f 0.250 0.502 0.773
Ca has 8 I/O at 2.25–3.43 Å; Sn has 2 or 4 I/O at 2.00–4.09 Å.

VASP's OSZICAR for S36 at 5 GPa, and the stress from its OUTCAR, to which the script adds a correction for the finite basis (the Pulay stress):
       N       E                     dE             d eps       ncg     rms          rms(c)
DAV:   1    -0.508652187639E+03   -0.50865E+03   -0.10109E+01 10576   0.525E+01    0.504E+00
DAV:   2    -0.508320119478E+03    0.33207E+00   -0.22989E+00 11016   0.303E+01    0.274E+00
DAV:   3    -0.508332724367E+03   -0.12605E-01   -0.91955E-01 11008   0.949E+00    0.270E+00
DAV:   4    -0.508348372916E+03   -0.15649E-01   -0.20170E-01 10496   0.950E+00    0.149E+00
DAV:   5    -0.508346301720E+03    0.20712E-02   -0.47174E-02 10216   0.769E+00    0.161E-01
DAV:   6    -0.508348276976E+03   -0.19753E-02   -0.24483E-02 11000   0.257E+00    0.286E-01
DAV:   7    -0.508348673912E+03   -0.39694E-03   -0.44028E-03 10536   0.828E-01    0.259E-01
DAV:   8    -0.508348795053E+03   -0.12114E-03   -0.80568E-04 11024   0.334E-01    0.288E-01
DAV:   9    -0.508348543835E+03    0.25122E-03   -0.30288E-04  9488   0.639E-01    0.224E-01
DAV:  10    -0.508348189999E+03    0.35384E-03   -0.24314E-03 10208   0.677E-01    0.134E-01
DAV:  11    -0.508348055342E+03    0.13466E-03   -0.55133E-04 10104   0.546E-01    0.898E-02
DAV:  12    -0.508348036156E+03    0.19186E-04   -0.53060E-05  6136   0.115E-01    0.842E-02
DAV:  13    -0.508348008498E+03    0.27658E-04   -0.61393E-06  4496   0.170E-01    0.643E-02
DAV:  14    -0.508347957822E+03    0.50676E-04   -0.66879E-04  9632   0.102E+00    0.467E-02
DAV:  15    -0.508347965595E+03   -0.77739E-05   -0.11868E-04  8360   0.137E-01    0.447E-02
DAV:  16    -0.508347967149E+03   -0.15534E-05   -0.21283E-05  4800   0.570E-02
   1 F= -.50834797E+03 E0= -.50834797E+03  d E =-.209905E-25
  in kB      47.13785    46.71842    47.26805     0.00000     0.00000    -0.01578
  external pressure =       47.04 kB  Pullay stress =        0.00 kB

S80 at 5 GPa, as DFT relaxed it:
Pmmn (origin choice 1); a 11.149, b 12.749, c 3.889, α 90.0, β 90.0, γ 90.0
Ca 4e 0.000 0.645 0.246
Sn 8g 0.844 0.823 0.746
Sn 2a 0.000 0.000 0.984
I 4f 0.330 0.000 0.259
O 4e 0.000 0.730 0.746
O 8g 0.173 0.251 0.250
Ca has 8 I/O at 2.23–3.29 Å; Sn has 2 or 4 I/O at 2.10–3.84 Å.

VASP's OSZICAR for S80 at 5 GPa, and the stress from its OUTCAR, to which the script adds a correction for the finite basis (the Pulay stress):
       N       E                     dE             d eps       ncg     rms          rms(c)
DAV:   1    -0.508503129767E+03   -0.50850E+03   -0.86445E+00 10592   0.404E+01    0.420E+00
DAV:   2    -0.508281639338E+03    0.22149E+00   -0.20866E+00 11120   0.281E+01    0.245E+00
DAV:   3    -0.508299579436E+03   -0.17940E-01   -0.72487E-01 10824   0.936E+00    0.222E+00
DAV:   4    -0.508312306486E+03   -0.12727E-01   -0.14309E-01 10544   0.880E+00    0.130E+00
DAV:   5    -0.508315064335E+03   -0.27578E-02   -0.39207E-02 10880   0.506E+00    0.186E-01
DAV:   6    -0.508315758041E+03   -0.69371E-03   -0.15412E-02 10864   0.203E+00    0.148E-01
DAV:   7    -0.508315947903E+03   -0.18986E-03   -0.27776E-03 10576   0.694E-01    0.127E-01
DAV:   8    -0.508315900085E+03    0.47818E-04   -0.44975E-04 10544   0.258E-01    0.995E-02
DAV:   9    -0.508315592274E+03    0.30781E-03   -0.25606E-04  8024   0.425E-01    0.365E-02
DAV:  10    -0.508315431646E+03    0.16063E-03   -0.26452E-04  8952   0.186E-01    0.169E-02
DAV:  11    -0.508315419391E+03    0.12254E-04   -0.58737E-05  6456   0.743E-02    0.148E-02
DAV:  12    -0.508315408825E+03    0.10566E-04   -0.83783E-06  4512   0.603E-02    0.111E-02
DAV:  13    -0.508315370236E+03    0.38589E-04   -0.65777E-06  4440   0.888E-02    0.362E-03
DAV:  14    -0.508315373300E+03   -0.30639E-05   -0.77936E-06  4400   0.477E-02
   1 F= -.50831537E+03 E0= -.50831537E+03  d E =-.222973E-23
  in kB      48.36252    47.78721    48.63996     0.00000     0.00000     0.00000
  external pressure =       48.26 kB  Pullay stress =        0.00 kB

P1 at 5 GPa, as DFT relaxed it:
C2/m; a 13.519, b 5.633, c 15.442, α 90.0, β 104.9, γ 90.0
Ca 2c 0.000 0.000 0.500
Ca 4i 0.123 0.000 0.831
Ca 2a 0.000 0.000 0.000
Sn 4i 0.387 0.500 0.672
Sn 4i 0.175 0.500 0.511
Sn 4i 0.465 0.000 0.843
Sn 4i 0.041 0.500 0.652
Sn 4i 0.173 0.500 0.008
I 4i 0.210 0.000 0.658
I 4i 0.279 0.500 0.848
O 8j 0.426 0.761 0.572
O 8j 0.006 0.262 0.747
O 8j 0.424 0.762 0.071
Ca has 6 or 7 I/O at 2.23–3.49 Å; Sn has 3 to 7 I/O at 2.04–3.67 Å.

VASP's OSZICAR for P1 at 5 GPa, and the stress from its OUTCAR, to which the script adds a correction for the finite basis (the Pulay stress):
       N       E                     dE             d eps       ncg     rms          rms(c)
DAV:   1    -0.513467726744E+03   -0.51347E+03   -0.40474E+01 15152   0.116E+02    0.166E+01
DAV:   2    -0.507617227207E+03    0.58505E+01   -0.15433E+01 15488   0.922E+01    0.422E+00
DAV:   3    -0.507941809525E+03   -0.32458E+00   -0.82488E+00 15456   0.329E+01    0.493E+00
DAV:   4    -0.507918897239E+03    0.22912E-01   -0.15073E+00 15152   0.178E+01    0.166E+00
DAV:   5    -0.507942468529E+03   -0.23571E-01   -0.16420E-01 15432   0.109E+01    0.130E+00
DAV:   6    -0.507938671072E+03    0.37975E-02   -0.83756E-02 15256   0.467E+00    0.294E-01
DAV:   7    -0.507940754694E+03   -0.20836E-02   -0.25016E-02 14760   0.193E+00    0.293E-01
DAV:   8    -0.507940965663E+03   -0.21097E-03   -0.25963E-03 14016   0.642E-01    0.260E-01
DAV:   9    -0.507940552969E+03    0.41269E-03   -0.82812E-04 14792   0.811E-01    0.146E-01
DAV:  10    -0.507940271136E+03    0.28183E-03   -0.95810E-04 12256   0.453E-01    0.807E-02
DAV:  11    -0.507940212955E+03    0.58181E-04   -0.30814E-04 14536   0.441E-01    0.467E-02
DAV:  12    -0.507940169234E+03    0.43721E-04   -0.12109E-05  6512   0.108E-01    0.308E-02
DAV:  13    -0.507940097223E+03    0.72011E-04   -0.32296E-05  7304   0.290E-01    0.248E-02
DAV:  14    -0.507940085646E+03    0.11578E-04   -0.57970E-05  8368   0.808E-02    0.198E-02
DAV:  15    -0.507940085957E+03   -0.31064E-06   -0.91179E-06  6440   0.581E-02
   1 F= -.50794009E+03 E0= -.50794009E+03  d E =-.213361E-28
  in kB      47.84324    47.93174    48.08350    -0.00000     0.00000     0.20650
  external pressure =       47.95 kB  Pullay stress =        0.00 kB

S1 at 5 GPa, as DFT relaxed it:
P-1; a 8.160, b 8.992, c 9.810, α 68.6, β 84.6, γ 63.2
Ca 2i 0.968 0.910 0.375
Ca 1f 0.500 0.000 0.500
Ca 1a 0.000 0.000 0.000
Sn 2i 0.399 0.821 0.254
Sn 2i 0.315 0.650 0.655
Sn 2i 0.105 0.243 0.190
Sn 2i 0.208 0.310 0.826
Sn 2i 0.446 0.846 0.862
I 2i 0.236 0.370 0.487
I 2i 0.253 0.603 0.080
O 2i 0.132 0.006 0.175
O 2i 0.026 0.824 0.626
O 2i 0.657 0.137 0.332
O 2i 0.284 0.738 0.433
O 2i 0.381 0.049 0.285
O 2i 0.196 0.082 0.833
Ca has 6 or 7 I/O at 2.14–3.44 Å; Sn has 2 to 4 I/O at 1.97–3.30 Å.

VASP's OSZICAR for S1 at 5 GPa, and the stress from its OUTCAR, to which the script adds a correction for the finite basis (the Pulay stress):
       N       E                     dE             d eps       ncg     rms          rms(c)
DAV:   1    -0.515839755349E+03   -0.51584E+03   -0.51046E+01 13072   0.127E+02    0.181E+01
DAV:   2    -0.507701411138E+03    0.81383E+01   -0.18595E+01 13288   0.105E+02    0.509E+00
DAV:   3    -0.507804181809E+03   -0.10277E+00   -0.12509E+01 13344   0.509E+01    0.632E+00
DAV:   4    -0.507816287361E+03   -0.12106E-01   -0.28336E+00 13312   0.248E+01    0.169E+00
DAV:   5    -0.507810149925E+03    0.61374E-02   -0.39140E-01 13352   0.126E+01    0.888E-01
DAV:   6    -0.507819908166E+03   -0.97582E-02   -0.13032E-01 13360   0.351E+00    0.590E-01
DAV:   7    -0.507821901746E+03   -0.19936E-02   -0.31565E-02 13128   0.238E+00    0.389E-01
DAV:   8    -0.507821862837E+03    0.38908E-04   -0.82171E-03 13264   0.126E+00    0.289E-01
DAV:   9    -0.507821358527E+03    0.50431E-03   -0.18825E-03 12376   0.540E-01    0.170E-01
DAV:  10    -0.507820945277E+03    0.41325E-03   -0.18781E-03 12832   0.546E-01    0.483E-02
DAV:  11    -0.507820952146E+03   -0.68690E-05   -0.45228E-04 11408   0.229E-01    0.415E-02
DAV:  12    -0.507820942517E+03    0.96290E-05   -0.23979E-05  6176   0.972E-02    0.373E-02
DAV:  13    -0.507820862910E+03    0.79607E-04   -0.18853E-05  5816   0.175E-01    0.268E-02
DAV:  14    -0.507820849287E+03    0.13624E-04   -0.50925E-05  7608   0.100E-01    0.357E-02
DAV:  15    -0.507820849934E+03   -0.64732E-06   -0.14241E-05  5504   0.622E-02
   1 F= -.50782085E+03 E0= -.50782085E+03  d E =-.753176E-30
  in kB      47.13557    48.26248    48.06124    -0.00200    -0.09620    -0.02127
  external pressure =       47.82 kB  Pullay stress =        0.00 kB

SnI2 at 5 GPa, as DFT relaxed it:
Pnma; a 8.634, b 4.172, c 10.642, α 90.0, β 90.0, γ 90.0
Sn 4c 0.153 0.250 0.333
I 4c 0.513 0.250 0.667
I 4c 0.169 0.750 0.556
Sn has 8 I at 3.02–3.56 Å.

VASP's OSZICAR for SnI2 at 5 GPa, and the stress from its OUTCAR, to which the script adds a correction for the finite basis (the Pulay stress):
       N       E                     dE             d eps       ncg     rms          rms(c)
DAV:   1    -0.297160087562E+03   -0.29716E+03   -0.37881E+00  3976   0.150E+01    0.388E+00
DAV:   2    -0.297188218295E+03   -0.28131E-01   -0.19144E-01  4336   0.697E+00    0.267E+00
DAV:   3    -0.297205030502E+03   -0.16812E-01   -0.46565E-02  4488   0.174E+00    0.565E-01
DAV:   4    -0.297206471668E+03   -0.14412E-02   -0.82442E-03  4056   0.593E-01    0.125E-01
DAV:   5    -0.297206374725E+03    0.96943E-04   -0.53410E-04  4472   0.292E-01    0.104E-01
DAV:   6    -0.297205831826E+03    0.54290E-03   -0.59920E-04  4096   0.196E-01    0.162E-02
DAV:   7    -0.297205677223E+03    0.15460E-03   -0.71210E-05  2808   0.484E-02    0.163E-02
DAV:   8    -0.297205560772E+03    0.11645E-03   -0.13790E-05  2312   0.350E-02    0.552E-03
DAV:   9    -0.297205526454E+03    0.34318E-04   -0.21465E-06  1824   0.285E-02    0.268E-03
DAV:  10    -0.297205530467E+03   -0.40131E-05   -0.13594E-06  1768   0.260E-02    0.130E-03
DAV:  11    -0.297205524778E+03    0.56889E-05   -0.11265E-06  1744   0.221E-02    0.109E-03
DAV:  12    -0.297205521869E+03    0.29099E-05   -0.93236E-07  1696   0.221E-02
   1 F= -.29720552E+03 E0= -.29720552E+03  d E =-.473579E-23
  in kB      50.11713    49.22642    49.86167     0.00000     0.00000     0.00000
  external pressure =       49.74 kB  Pullay stress =        0.00 kB

Sn at 5 GPa, as DFT relaxed it:
I41/amd (origin choice 1); a 5.672, b 5.672, c 3.151, α 90.0, β 90.0, γ 90.0
Sn 4a 0.000 0.000 0.000
Sn has 6 neighbours at 2.94–3.15 Å.

VASP's OSZICAR for Sn at 5 GPa, and the stress from its OUTCAR, to which the script adds a correction for the finite basis (the Pulay stress):
       N       E                     dE             d eps       ncg     rms          rms(c)
DAV:   1    -0.484085544127E+02   -0.48409E+02   -0.85121E-01 19584   0.183E+01    0.947E-01
DAV:   2    -0.484139771944E+02   -0.54228E-02   -0.26318E-02 19968   0.483E+00    0.737E-01
DAV:   3    -0.484188936253E+02   -0.49164E-02   -0.12954E-02 17208   0.317E+00    0.139E-01
DAV:   4    -0.484189480963E+02   -0.54471E-04   -0.92845E-04 17984   0.143E+00    0.537E-02
DAV:   5    -0.484188877577E+02    0.60339E-04   -0.32279E-04 17616   0.169E-01    0.250E-02
DAV:   6    -0.484188874754E+02    0.28236E-06   -0.33990E-05 13464   0.607E-02    0.586E-03
DAV:   7    -0.484188659173E+02    0.21558E-04   -0.42181E-06 13200   0.544E-02    0.153E-03
DAV:   8    -0.484188752222E+02   -0.93049E-05   -0.42590E-07  7888   0.267E-02    0.172E-03
DAV:   9    -0.484188736663E+02    0.15558E-05   -0.20190E-07  7480   0.162E-02    0.244E-04
DAV:  10    -0.484188739234E+02   -0.25701E-06   -0.16316E-07  7400   0.160E-02
   1 F= -.48418874E+02 E0= -.48416905E+02  d E =-.393771E-02
  in kB      52.97569    52.97569    34.65431     0.00000    -0.00000    -0.00000
  external pressure =       46.87 kB  Pullay stress =        0.00 kB

CaSnO3 at 5 GPa, as DFT relaxed it:
Pnma; a 5.630, b 7.794, c 5.439, α 90.0, β 90.0, γ 90.0
Ca 4c 0.556 0.250 0.985
Sn 4a 0.000 0.500 0.000
O 8d 0.801 0.445 0.695
O 4c 0.960 0.250 0.107
Ca has 6 O at 2.28–2.59 Å; Sn has 6 O at 2.04–2.05 Å.

VASP's OSZICAR for CaSnO3 at 5 GPa, and the stress from its OUTCAR, to which the script adds a correction for the finite basis (the Pulay stress):
       N       E                     dE             d eps       ncg     rms          rms(c)
DAV:   1    -0.264553863407E+03   -0.26455E+03   -0.47782E+00  7464   0.303E+01    0.406E+00
DAV:   2    -0.264565282896E+03   -0.11419E-01   -0.51350E-01  7920   0.106E+01    0.211E+00
DAV:   3    -0.264568012784E+03   -0.27299E-02   -0.11435E-01  7920   0.487E+00    0.125E+00
DAV:   4    -0.264570669676E+03   -0.26569E-02   -0.23297E-02  7896   0.175E+00    0.589E-01
DAV:   5    -0.264571366424E+03   -0.69675E-03   -0.29572E-03  7912   0.755E-01    0.142E-01
DAV:   6    -0.264571192580E+03    0.17384E-03   -0.86949E-04  7736   0.325E-01    0.177E-01
DAV:   7    -0.264571221197E+03   -0.28617E-04   -0.19586E-04  5704   0.139E-01    0.461E-02
DAV:   8    -0.264571216038E+03    0.51588E-05   -0.55620E-05  4512   0.152E-01
   1 F= -.26457122E+03 E0= -.26457122E+03  d E =-.206029E-34
  in kB      47.52454    47.77297    47.25988     0.00000     0.00000     0.00000
  external pressure =       47.52 kB  Pullay stress =        0.00 kB
